# Ordering by a cluster expansion and Monte Carlo: RbMg2Tl4HgI10

DFT here is VASP in r²SCAN+rVV10.

## The cells

The lattice of RbMg2Tl4HgI10 (F1), in its primitive cell (Å, degrees and fractional coordinates), with the shared sites' fillings Rb 0.167, Hg 0.167, Tl 0.667
P2; a 10.602, b 12.880, c 10.618, α 90.0, β 104.5, γ 90.0
Mg 0.743 0.235 0.749
Mg 0.748 0.740 0.757
Mg 0.257 0.235 0.251
Mg 0.252 0.740 0.243
Rb/Hg/Tl 0.500 0.494 0.500
Rb/Hg/Tl 0.000 0.489 0.000
I 0.625 0.079 0.848
I 0.512 0.731 0.314
I 0.992 0.235 0.191
I 0.854 0.581 0.650
I 0.240 0.483 0.747
I 0.244 0.973 0.718
I 0.760 0.483 0.253
I 0.756 0.973 0.282
I 0.813 0.732 0.020
I 0.690 0.244 0.488
I 0.187 0.732 0.980
I 0.310 0.244 0.512
I 0.488 0.731 0.686
I 0.351 0.402 0.148
I 0.146 0.908 0.330
I 0.008 0.235 0.809
I 0.375 0.079 0.152
I 0.146 0.581 0.350
I 0.854 0.908 0.670
I 0.649 0.402 0.852
Rb/Hg/Tl 0.880 0.987 0.066
Rb/Hg/Tl 0.120 0.987 0.934
Rb/Hg/Tl 0.847 0.731 0.359
Rb/Hg/Tl 0.645 0.257 0.148
Rb/Hg/Tl 0.153 0.731 0.641
Rb/Hg/Tl 0.355 0.257 0.852
Rb/Hg/Tl 0.500 0.982 0.500
Rb/Hg/Tl 0.000 0.379 0.500
Rb/Hg/Tl 0.000 0.093 0.500
Rb/Hg/Tl 0.500 0.609 0.000

The last line of VASP's OSZICAR on the fine mesh, in eV for the primitive cell
O3, 36 atoms: 1 F= -.10867881E+04 E0= -.10867881E+04  d E =-.248884-104
F1-13, 36 atoms: 1 F= -.10867278E+04 E0= -.10867278E+04  d E =-.118864E-40
O5, 36 atoms: 1 F= -.10865614E+04 E0= -.10865614E+04  d E =-.507775E-72
F1-28, 36 atoms: 1 F= -.10865437E+04 E0= -.10865437E+04  d E =-.497356E-43
O7, 36 atoms: 1 F= -.10856567E+04 E0= -.10856567E+04  d E =-.289185E-17
O8, 36 atoms: 1 F= -.10856251E+04 E0= -.10856251E+04  d E =-.130546E-23
O9, 36 atoms: 1 F= -.10856180E+04 E0= -.10856180E+04  d E =-.191380E-20
O10, 36 atoms: 1 F= -.10856128E+04 E0= -.10856128E+04  d E =-.122575E-24
O11, 36 atoms: 1 F= -.10855425E+04 E0= -.10855425E+04  d E =-.239170-117
O12, 36 atoms: 1 F= -.10855151E+04 E0= -.10855151E+04  d E =-.789694E-78
O13, 36 atoms: 1 F= -.10855095E+04 E0= -.10855095E+04  d E =-.121574E-69
O14, 36 atoms: 1 F= -.10854611E+04 E0= -.10854611E+04  d E =-.250429E-19
O15, 36 atoms: 1 F= -.10854600E+04 E0= -.10854600E+04  d E =-.180658E-34
O16, 36 atoms: 1 F= -.10854300E+04 E0= -.10854300E+04  d E =-.421400E-57
O17, 36 atoms: 1 F= -.10854251E+04 E0= -.10854251E+04  d E =-.235008E-35
O18, 36 atoms: 1 F= -.10854127E+04 E0= -.10854127E+04  d E =-.849819E-28
O19, 36 atoms: 1 F= -.10853811E+04 E0= -.10853811E+04  d E =-.233111E-27
O20, 36 atoms: 1 F= -.10853632E+04 E0= -.10853632E+04  d E =-.662815E-87
O21, 36 atoms: 1 F= -.10853593E+04 E0= -.10853593E+04  d E =-.177803E-51
O22, 36 atoms: 1 F= -.10853207E+04 E0= -.10853207E+04  d E =-.876316E-37
O23, 36 atoms: 1 F= -.10853160E+04 E0= -.10853160E+04  d E =-.229459E-29
O24, 36 atoms: 1 F= -.10853004E+04 E0= -.10853004E+04  d E =-.387162E-99
F1-SQS, 36 atoms: 1 F= -.10852914E+04 E0= -.10852914E+04  d E =-.247117E-25
O26, 36 atoms: 1 F= -.10852438E+04 E0= -.10852438E+04  d E =-.150318E-11
O27, 36 atoms: 1 F= -.10852428E+04 E0= -.10852428E+04  d E =-.161281E-20
O28, 36 atoms: 1 F= -.10852178E+04 E0= -.10852178E+04  d E =-.187563E-22
O29, 36 atoms: 1 F= -.10851800E+04 E0= -.10851800E+04  d E =-.877572E-50

Orderings in DFT, in meV per atom from the lowest. Those without an earlier name are named O with their rank
| Ordering | Atoms | Space group | Volume (Å³/atom) | Gap in r²SCAN+rVV10 (eV) | DFT | Predicted with it left out |
| --- | --- | --- | --- | --- | --- | --- |
| F1-1 | 36 | P2 | 39.02 | 2.578 | 0.00 | 2.41 |
| F1-2 | 36 | P1 | 38.88 | 2.648 | 0.90 | 1.63 |
| O3 | 36 | P1 | 39.15 | 2.737 | 4.00 | 5.95 |
| F1-13 | 36 | P1 | 39.11 | 2.613 | 5.68 | 5.70 |
| O5 | 36 | P1 | 39.18 | 2.636 | 10.30 | 12.13 |
| F1-28 | 36 | P1 | 39.28 | 2.611 | 10.79 | 10.20 |
| O7 | 36 | P1 | 38.82 | 0.910 | 35.43 | 35.42 |
| O8 | 36 | P1 | 38.90 | 0.883 | 36.31 | 34.62 |
| O9 | 36 | P1 | 38.78 | 0.916 | 36.50 | 34.38 |
| O10 | 36 | P1 | 39.08 | 0.883 | 36.65 | 33.87 |
| O11 | 36 | P1 | 40.02 | 1.831 | 38.60 | 41.36 |
| O12 | 36 | P1 | 40.00 | 1.803 | 39.36 | 40.91 |
| O13 | 36 | P1 | 40.18 | 1.792 | 39.52 | 40.82 |
| O14 | 36 | P1 | 39.04 | 0.876 | 40.86 | 36.47 |
| O15 | 36 | P1 | 39.12 | 0.889 | 40.89 | 39.04 |
| O16 | 36 | P1 | 39.26 | 1.102 | 41.73 | 44.24 |
| O17 | 36 | P1 | 40.42 | 1.685 | 41.86 | 36.58 |
| O18 | 36 | P1 | 39.80 | 2.163 | 42.21 | 44.06 |
| O19 | 36 | P1 | 39.02 | 0.710 | 43.09 | 38.09 |
| O20 | 36 | P1 | 40.29 | 1.978 | 43.58 | 48.18 |
| O21 | 36 | P1 | 40.58 | 1.725 | 43.69 | 43.53 |
| O22 | 36 | P1 | 39.21 | 0.876 | 44.76 | 44.73 |
| O23 | 36 | P1 | 40.09 | 1.909 | 44.89 | 42.84 |
| O24 | 36 | P1 | 40.62 | 1.973 | 45.33 | 49.37 |
| F1-SQS | 36 | P1 | 39.95 | 1.627 | 45.58 | 49.57 |
| O26 | 36 | P1 | 40.03 | 1.914 | 46.90 | 46.83 |
| O27 | 36 | P1 | 39.18 | 0.873 | 46.93 | 46.13 |
| O28 | 36 | P1 | 40.38 | 1.937 | 47.62 | 45.52 |
| O29 | 36 | P1 | 40.65 | 1.716 | 48.67 | 49.29 |

## The lowest new orderings as DFT relaxed them

O3: a 10.562, b 10.534, c 13.041, α 90.0, β 90.0, γ 103.7
Mg 0.250 0.251 0.767
Mg 0.253 0.252 0.260
Mg 0.743 0.753 0.767
Mg 0.745 0.756 0.256
Tl 0.533 0.470 0.506
Tl 0.031 0.971 0.507
I 0.363 0.150 0.924
I 0.481 0.688 0.262
I 0.009 0.804 0.759
I 0.149 0.351 0.425
I 0.742 0.267 0.514
I 0.756 0.245 0.013
I 0.236 0.757 0.514
I 0.239 0.757 0.012
I 0.192 0.986 0.264
I 0.305 0.518 0.764
I 0.820 0.019 0.272
I 0.688 0.484 0.768
I 0.518 0.315 0.259
I 0.645 0.852 0.601
I 0.845 0.638 0.100
I 0.985 0.193 0.754
I 0.633 0.854 0.925
I 0.850 0.652 0.421
I 0.151 0.364 0.101
I 0.353 0.150 0.602
Hg 0.079 0.926 0.012
Hg 0.918 0.078 0.013
Tl 0.144 0.641 0.277
Tl 0.360 0.859 0.752
Tl 0.861 0.358 0.276
Tl 0.641 0.139 0.753
Rb 0.496 0.504 0.013
Tl 0.001 0.501 0.615
Tl 0.998 0.500 0.903
Rb 0.503 0.001 0.390
Energy 4.00 meV per atom.

O5: a 10.586, b 10.573, c 13.009, α 90.1, β 90.0, γ 104.3
Mg 0.252 0.252 0.766
Mg 0.258 0.255 0.261
Mg 0.738 0.748 0.763
Mg 0.743 0.755 0.259
Tl 0.530 0.469 0.505
Tl 0.029 0.971 0.507
I 0.366 0.159 0.926
I 0.479 0.691 0.260
I 0.004 0.802 0.757
I 0.150 0.352 0.425
I 0.738 0.266 0.511
I 0.750 0.232 0.018
I 0.239 0.758 0.508
I 0.241 0.763 0.020
I 0.196 0.991 0.268
I 0.306 0.517 0.764
I 0.817 0.018 0.279
I 0.681 0.480 0.770
I 0.523 0.317 0.256
I 0.648 0.856 0.597
I 0.836 0.633 0.102
I 0.986 0.189 0.752
I 0.633 0.844 0.927
I 0.849 0.650 0.421
I 0.157 0.367 0.103
I 0.354 0.151 0.599
Hg 0.080 0.929 0.017
Hg 0.916 0.074 0.016
Tl 0.146 0.648 0.276
Rb 0.354 0.862 0.761
Tl 0.865 0.360 0.272
Tl 0.649 0.143 0.746
Tl 0.497 0.507 0.015
Tl 0.006 0.504 0.607
Rb 0.995 0.496 0.901
Tl 0.503 0.000 0.389
Energy 10.30 meV per atom.

O7: a 10.568, b 10.591, c 12.964, α 90.1, β 90.1, γ 105.6
Mg 0.255 0.253 0.770
Mg 0.256 0.254 0.255
Mg 0.750 0.748 0.768
Mg 0.746 0.746 0.255
Rb 0.506 0.491 0.513
Rb 0.992 0.007 0.512
I 0.351 0.146 0.934
I 0.481 0.682 0.255
I 0.019 0.815 0.765
I 0.154 0.356 0.419
I 0.754 0.247 0.506
I 0.757 0.257 0.018
I 0.250 0.751 0.513
I 0.245 0.762 0.014
I 0.184 0.987 0.260
I 0.318 0.521 0.774
I 0.810 0.013 0.253
I 0.695 0.482 0.770
I 0.521 0.309 0.255
I 0.648 0.837 0.598
I 0.852 0.640 0.097
I 0.986 0.192 0.770
I 0.643 0.841 0.935
I 0.855 0.650 0.419
I 0.158 0.366 0.096
I 0.339 0.149 0.599
Tl 0.082 0.941 0.010
Hg 0.876 0.060 0.004
Tl 0.147 0.644 0.277
Tl 0.388 0.888 0.748
Tl 0.863 0.360 0.277
Hg 0.633 0.131 0.758
Tl 0.500 0.490 0.017
Tl 0.993 0.492 0.615
Tl 0.006 0.501 0.900
Tl 0.499 0.998 0.395
Energy 35.43 meV per atom.

O8: a 10.579, b 10.568, c 12.972, α 90.3, β 90.3, γ 105.0
Mg 0.256 0.252 0.767
Mg 0.256 0.251 0.260
Mg 0.745 0.754 0.768
Mg 0.743 0.748 0.258
Tl 0.539 0.460 0.496
Rb 0.998 0.011 0.512
I 0.355 0.140 0.926
I 0.479 0.679 0.267
I 0.014 0.815 0.770
I 0.177 0.361 0.431
I 0.749 0.248 0.514
I 0.751 0.261 0.002
I 0.237 0.761 0.513
I 0.247 0.758 0.017
I 0.181 0.983 0.262
I 0.314 0.518 0.767
I 0.805 0.017 0.255
I 0.694 0.487 0.764
I 0.520 0.300 0.259
I 0.640 0.849 0.603
I 0.856 0.656 0.095
I 0.988 0.193 0.766
I 0.646 0.861 0.931
I 0.850 0.663 0.428
I 0.154 0.349 0.093
I 0.357 0.147 0.604
Tl 0.079 0.937 0.016
Hg 0.891 0.081 0.034
Tl 0.118 0.614 0.275
Tl 0.358 0.856 0.744
Hg 0.874 0.371 0.269
Tl 0.643 0.139 0.745
Rb 0.503 0.499 0.016
Tl 0.999 0.495 0.607
Tl 0.008 0.504 0.901
Tl 0.487 0.987 0.387
Energy 36.31 meV per atom.

O9: a 10.605, b 10.615, c 12.862, α 90.0, β 89.8, γ 105.4
Mg 0.246 0.249 0.764
Mg 0.247 0.247 0.262
Mg 0.749 0.755 0.763
Mg 0.752 0.759 0.261
Rb 0.504 0.496 0.509
Tl 0.030 0.975 0.507
I 0.349 0.146 0.925
I 0.486 0.694 0.262
I 0.018 0.820 0.765
I 0.144 0.347 0.428
I 0.742 0.259 0.513
I 0.746 0.236 0.017
I 0.241 0.758 0.513
I 0.261 0.762 0.018
I 0.187 0.981 0.261
I 0.314 0.515 0.755
I 0.820 0.024 0.268
I 0.684 0.489 0.763
I 0.513 0.311 0.256
I 0.651 0.859 0.597
I 0.855 0.655 0.098
I 0.978 0.180 0.758
I 0.645 0.857 0.925
I 0.854 0.653 0.425
I 0.142 0.350 0.100
I 0.349 0.144 0.599
Hg 0.079 0.901 0.007
Tl 0.926 0.077 0.011
Tl 0.144 0.637 0.278
Tl 0.364 0.857 0.750
Tl 0.857 0.363 0.280
Tl 0.637 0.146 0.749
Rb 0.496 0.501 0.011
Tl 0.996 0.497 0.645
Hg 0.001 0.501 0.895
Tl 0.503 0.006 0.388
Energy 36.50 meV per atom.

O10: a 10.622, b 10.618, c 12.918, α 90.0, β 89.8, γ 105.1
Mg 0.256 0.251 0.768
Mg 0.255 0.251 0.257
Mg 0.751 0.746 0.769
Mg 0.750 0.746 0.258
Tl 0.462 0.537 0.507
Rb 0.001 0.001 0.512
I 0.356 0.139 0.928
I 0.485 0.693 0.258
I 0.018 0.814 0.768
I 0.153 0.352 0.421
I 0.759 0.225 0.508
I 0.750 0.255 0.013
I 0.263 0.754 0.510
I 0.246 0.749 0.012
I 0.193 0.983 0.259
I 0.317 0.517 0.771
I 0.820 0.014 0.251
I 0.683 0.482 0.771
I 0.520 0.318 0.268
I 0.648 0.847 0.605
I 0.857 0.645 0.097
I 0.988 0.178 0.777
I 0.652 0.859 0.930
I 0.847 0.646 0.425
I 0.145 0.349 0.096
I 0.357 0.153 0.600
Tl 0.081 0.929 0.013
Hg 0.896 0.077 0.014
Tl 0.139 0.638 0.281
Tl 0.362 0.860 0.748
Tl 0.858 0.362 0.283
Tl 0.644 0.148 0.741
Rb 0.500 0.498 0.017
Hg 0.997 0.491 0.627
Tl 0.000 0.497 0.874
Tl 0.506 0.005 0.387
Energy 36.65 meV per atom.

O11: a 10.881, b 10.720, c 12.708, α 89.8, β 91.8, γ 103.5
Mg 0.278 0.253 0.766
Mg 0.231 0.234 0.259
Mg 0.749 0.738 0.768
Mg 0.746 0.745 0.247
Tl 0.450 0.521 0.500
Rb 0.994 0.997 0.516
I 0.413 0.162 0.922
I 0.490 0.682 0.254
I 0.011 0.804 0.758
I 0.110 0.342 0.404
I 0.743 0.235 0.516
I 0.788 0.345 0.107
I 0.255 0.732 0.500
I 0.270 0.742 0.006
I 0.175 0.974 0.266
I 0.320 0.515 0.762
I 0.794 0.004 0.272
I 0.702 0.480 0.787
I 0.483 0.301 0.284
I 0.649 0.820 0.586
I 0.890 0.722 0.079
I 0.017 0.193 0.772
I 0.624 0.836 0.919
I 0.853 0.621 0.400
I 0.168 0.338 0.075
I 0.339 0.145 0.586
Tl 0.137 0.975 0.994
Tl 0.865 0.077 0.016
Tl 0.132 0.629 0.248
Tl 0.395 0.884 0.739
Hg 0.792 0.320 0.319
Hg 0.666 0.130 0.753
Tl 0.485 0.508 0.007
Rb 0.000 0.495 0.626
Tl 0.021 0.528 0.922
Tl 0.476 0.979 0.387
Energy 38.60 meV per atom.

O12: a 10.833, b 10.697, c 12.789, α 90.2, β 88.4, γ 103.6
Mg 0.247 0.249 0.766
Mg 0.254 0.251 0.250
Mg 0.738 0.750 0.768
Mg 0.774 0.766 0.258
Rb 0.509 0.503 0.514
Tl 0.971 0.053 0.505
I 0.371 0.151 0.917
I 0.521 0.703 0.277
I 0.998 0.812 0.778
I 0.146 0.376 0.402
I 0.756 0.257 0.501
I 0.731 0.260 0.006
I 0.270 0.754 0.515
I 0.214 0.657 0.108
I 0.197 0.995 0.288
I 0.303 0.510 0.783
I 0.822 0.028 0.260
I 0.688 0.487 0.761
I 0.511 0.317 0.256
I 0.675 0.855 0.586
I 0.833 0.661 0.075
I 0.984 0.200 0.758
I 0.592 0.836 0.918
I 0.901 0.662 0.401
I 0.114 0.279 0.080
I 0.344 0.167 0.586
Tl 0.129 0.925 0.032
Tl 0.864 0.026 0.989
Hg 0.206 0.681 0.318
Hg 0.346 0.863 0.746
Tl 0.868 0.373 0.248
Tl 0.605 0.114 0.735
Tl 0.521 0.477 0.005
Rb 0.003 0.510 0.625
Tl 0.984 0.475 0.922
Tl 0.521 0.022 0.387
Energy 39.36 meV per atom.

O13: a 10.819, b 10.718, c 12.865, α 89.5, β 91.4, γ 104.1
Mg 0.264 0.250 0.764
Mg 0.226 0.234 0.260
Mg 0.753 0.743 0.761
Mg 0.751 0.754 0.257
Tl 0.443 0.526 0.501
Tl 0.032 0.950 0.505
I 0.405 0.158 0.913
I 0.492 0.696 0.259
I 0.017 0.801 0.756
I 0.106 0.344 0.403
I 0.733 0.242 0.516
I 0.785 0.341 0.110
I 0.247 0.742 0.499
I 0.269 0.743 0.005
I 0.187 0.973 0.260
I 0.315 0.513 0.759
I 0.815 0.011 0.289
I 0.704 0.483 0.783
I 0.479 0.314 0.288
I 0.652 0.821 0.581
I 0.880 0.719 0.083
I 0.003 0.187 0.778
I 0.632 0.846 0.910
I 0.858 0.623 0.402
I 0.163 0.331 0.077
I 0.326 0.145 0.584
Tl 0.132 0.971 0.991
Tl 0.868 0.074 0.028
Tl 0.130 0.628 0.245
Tl 0.394 0.883 0.736
Hg 0.791 0.322 0.320
Hg 0.654 0.131 0.742
Rb 0.503 0.505 0.016
Rb 0.998 0.489 0.627
Tl 0.020 0.525 0.922
Tl 0.485 0.987 0.391
Energy 39.52 meV per atom.

O14: a 10.613, b 10.637, c 12.933, α 89.9, β 90.1, γ 105.7
Mg 0.248 0.251 0.763
Mg 0.252 0.251 0.264
Mg 0.745 0.756 0.762
Mg 0.744 0.758 0.264
Tl 0.532 0.463 0.498
Tl 0.029 0.976 0.510
I 0.346 0.143 0.926
I 0.479 0.682 0.270
I 0.014 0.819 0.770
I 0.168 0.355 0.434
I 0.738 0.256 0.514
I 0.745 0.240 0.010
I 0.233 0.766 0.511
I 0.258 0.760 0.018
I 0.180 0.984 0.260
I 0.311 0.517 0.762
I 0.810 0.024 0.264
I 0.689 0.489 0.764
I 0.516 0.305 0.260
I 0.641 0.856 0.599
I 0.858 0.669 0.100
I 0.981 0.190 0.761
I 0.644 0.856 0.926
I 0.849 0.664 0.431
I 0.154 0.354 0.098
I 0.352 0.146 0.603
Hg 0.100 0.927 0.021
Tl 0.914 0.070 0.024
Tl 0.118 0.614 0.275
Tl 0.359 0.856 0.744
Hg 0.870 0.377 0.269
Tl 0.638 0.139 0.744
Rb 0.506 0.500 0.017
Tl 0.993 0.491 0.602
Rb 0.000 0.504 0.902
Tl 0.499 0.998 0.384
Energy 40.86 meV per atom.

O15: a 10.613, b 10.606, c 12.985, α 90.4, β 90.2, γ 105.5
Mg 0.250 0.253 0.761
Mg 0.255 0.250 0.264
Mg 0.747 0.756 0.763
Mg 0.743 0.751 0.262
Tl 0.535 0.462 0.498
Tl 0.036 0.976 0.512
I 0.351 0.145 0.921
I 0.479 0.682 0.270
I 0.016 0.815 0.769
I 0.172 0.358 0.434
I 0.740 0.253 0.512
I 0.742 0.250 0.005
I 0.234 0.765 0.513
I 0.251 0.769 0.019
I 0.184 0.982 0.265
I 0.315 0.520 0.762
I 0.812 0.020 0.263
I 0.692 0.488 0.763
I 0.519 0.304 0.259
I 0.641 0.852 0.600
I 0.854 0.660 0.099
I 0.984 0.190 0.756
I 0.648 0.859 0.927
I 0.851 0.664 0.430
I 0.153 0.346 0.098
I 0.357 0.147 0.601
Tl 0.079 0.942 0.015
Hg 0.886 0.078 0.042
Tl 0.119 0.612 0.274
Tl 0.361 0.858 0.746
Hg 0.872 0.373 0.270
Tl 0.643 0.139 0.742
Rb 0.501 0.502 0.016
Tl 0.992 0.486 0.602
Rb 0.006 0.502 0.901
Tl 0.494 0.994 0.386
Energy 40.89 meV per atom.

O16: a 10.471, b 10.503, c 13.167, α 89.8, β 89.9, γ 102.6
Mg 0.248 0.248 0.769
Mg 0.253 0.248 0.258
Mg 0.749 0.755 0.768
Mg 0.743 0.754 0.256
Rb 0.504 0.495 0.511
Tl 0.033 0.967 0.507
I 0.348 0.138 0.929
I 0.482 0.700 0.277
I 0.018 0.812 0.766
I 0.146 0.347 0.423
I 0.746 0.255 0.512
I 0.744 0.247 0.015
I 0.239 0.759 0.512
I 0.263 0.744 0.015
I 0.193 0.981 0.258
I 0.299 0.511 0.749
I 0.814 0.020 0.261
I 0.694 0.490 0.760
I 0.515 0.310 0.264
I 0.648 0.857 0.603
I 0.864 0.656 0.103
I 0.980 0.188 0.766
I 0.653 0.871 0.925
I 0.853 0.655 0.421
I 0.129 0.345 0.106
I 0.348 0.142 0.605
Hg 0.113 0.927 0.014
Tl 0.914 0.066 0.016
Tl 0.144 0.637 0.273
Tl 0.362 0.854 0.749
Tl 0.851 0.360 0.275
Tl 0.640 0.145 0.747
Hg 0.482 0.518 0.014
Tl 0.991 0.493 0.607
Rb 0.999 0.501 0.901
Tl 0.506 0.008 0.391
Energy 41.73 meV per atom.

O17: a 10.753, b 10.663, c 13.016, α 90.0, β 91.4, γ 102.8
Mg 0.254 0.243 0.765
Mg 0.223 0.230 0.253
Mg 0.755 0.755 0.768
Mg 0.751 0.758 0.254
Rb 0.487 0.507 0.508
Tl 0.037 0.935 0.503
I 0.409 0.157 0.908
I 0.493 0.693 0.257
I 0.017 0.808 0.759
I 0.103 0.336 0.404
I 0.711 0.261 0.511
I 0.803 0.358 0.129
I 0.249 0.741 0.498
I 0.265 0.732 0.001
I 0.176 0.967 0.257
I 0.318 0.505 0.760
I 0.805 0.013 0.302
I 0.695 0.493 0.789
I 0.476 0.298 0.276
I 0.656 0.849 0.594
I 0.875 0.728 0.077
I 0.993 0.180 0.791
I 0.635 0.878 0.908
I 0.857 0.633 0.404
I 0.164 0.332 0.073
I 0.330 0.138 0.592
Tl 0.134 0.969 0.989
Tl 0.876 0.078 0.054
Tl 0.119 0.619 0.221
Tl 0.356 0.844 0.731
Hg 0.837 0.343 0.336
Tl 0.661 0.137 0.745
Rb 0.501 0.504 0.020
Hg 0.995 0.489 0.628
Tl 0.021 0.513 0.875
Tl 0.476 0.983 0.386
Energy 41.86 meV per atom.

O18: a 10.701, b 10.451, c 13.352, α 88.7, β 86.7, γ 105.9
Mg 0.244 0.224 0.763
Mg 0.247 0.220 0.276
Mg 0.798 0.819 0.716
Mg 0.742 0.768 0.256
Rb 0.507 0.483 0.514
Hg 0.972 0.958 0.548
I 0.363 0.137 0.919
I 0.477 0.697 0.285
I 0.031 0.869 0.817
I 0.165 0.339 0.433
I 0.767 0.257 0.507
I 0.748 0.302 0.990
I 0.157 0.677 0.572
I 0.263 0.714 0.028
I 0.196 0.952 0.318
I 0.350 0.494 0.772
I 0.822 0.038 0.256
I 0.751 0.540 0.728
I 0.515 0.308 0.259
I 0.604 0.844 0.588
I 0.836 0.675 0.087
I 0.989 0.232 0.748
I 0.646 0.871 0.884
I 0.840 0.645 0.399
I 0.151 0.319 0.114
I 0.353 0.118 0.606
Tl 0.119 0.938 0.072
Tl 0.894 0.074 0.990
Tl 0.150 0.608 0.274
Tl 0.348 0.834 0.775
Tl 0.844 0.379 0.221
Tl 0.634 0.165 0.758
Rb 0.500 0.503 0.013
Hg 0.950 0.464 0.575
Tl 0.024 0.534 0.878
Tl 0.517 0.009 0.386
Energy 42.21 meV per atom.

O19: a 10.504, b 10.555, c 13.041, α 90.1, β 89.9, γ 103.7
Mg 0.255 0.247 0.774
Mg 0.260 0.245 0.254
Mg 0.749 0.753 0.774
Mg 0.741 0.752 0.253
Rb 0.500 0.501 0.508
Rb 0.002 0.001 0.511
I 0.358 0.137 0.933
I 0.477 0.684 0.246
I 0.017 0.812 0.768
I 0.154 0.347 0.418
I 0.763 0.260 0.514
I 0.755 0.263 0.008
I 0.242 0.739 0.514
I 0.245 0.749 0.010
I 0.188 0.980 0.254
I 0.313 0.514 0.773
I 0.811 0.019 0.250
I 0.693 0.488 0.770
I 0.524 0.314 0.249
I 0.650 0.852 0.608
I 0.852 0.645 0.096
I 0.987 0.189 0.770
I 0.643 0.860 0.934
I 0.848 0.654 0.418
I 0.152 0.355 0.097
I 0.354 0.149 0.606
Tl 0.088 0.941 0.018
Hg 0.877 0.061 0.023
Tl 0.146 0.640 0.277
Tl 0.361 0.858 0.739
Tl 0.858 0.362 0.278
Tl 0.643 0.144 0.739
Tl 0.496 0.495 0.031
Tl 0.001 0.498 0.619
Tl 0.006 0.501 0.901
Hg 0.505 0.998 0.390
Energy 43.09 meV per atom.

O20: a 10.896, b 10.758, c 12.665, α 91.0, β 88.0, γ 102.2
Mg 0.252 0.271 0.760
Mg 0.243 0.242 0.252
Mg 0.725 0.754 0.763
Mg 0.773 0.771 0.262
Tl 0.526 0.478 0.500
Tl 0.021 0.973 0.522
I 0.382 0.185 0.912
I 0.523 0.707 0.284
I 0.983 0.803 0.769
I 0.137 0.371 0.407
I 0.742 0.289 0.493
I 0.732 0.264 0.009
I 0.257 0.754 0.522
I 0.211 0.628 0.116
I 0.209 0.988 0.283
I 0.290 0.526 0.785
I 0.830 0.029 0.275
I 0.680 0.494 0.761
I 0.497 0.320 0.252
I 0.675 0.864 0.582
I 0.837 0.671 0.075
I 0.992 0.198 0.748
I 0.584 0.842 0.919
I 0.902 0.665 0.406
I 0.101 0.260 0.081
I 0.347 0.177 0.579
Rb 0.160 0.916 0.006
Tl 0.857 0.022 0.002
Hg 0.204 0.662 0.327
Hg 0.335 0.882 0.749
Tl 0.872 0.374 0.246
Rb 0.635 0.140 0.741
Tl 0.512 0.501 0.011
Tl 0.978 0.494 0.620
Tl 0.981 0.469 0.918
Tl 0.524 0.023 0.387
Energy 43.58 meV per atom.

## Every temperature

Canonical Monte Carlo (mchammer), cooling 16 boxes of 6×4×6 cells with 1728 shared sites, for about 154 kept sweeps at each temperature. Energies are from the lowest ordering in DFT, and ± is the standard error over the boxes. Vibrations are left out. The random limit has 49.12 meV per atom (± 1.15 over refits, for its height over the lowest ordering's fitted energy), and an entropy of 0.2892 k per atom, from which the rest is integrated. Its error grows on cooling, and can take it below zero
| T (K) | Energy (meV/atom) | Heat capacity (k per shared site) | Entropy (k/atom) | Free energy (meV/atom) |
| --- | --- | --- | --- | --- |
| 40000 | 47.65 ± 0.02 | 0.001 ± 0.000 | 0.2890 | −948.42 |
| 16000 | 45.98 ± 0.04 | 0.006 ± 0.000 | 0.2881 | −351.28 |
| 9000 | 43.10 ± 0.04 | 0.028 ± 0.001 | 0.2852 | −178.11 |
| 6000 | 39.02 ± 0.04 | 0.081 ± 0.003 | 0.2786 | −105.05 |
| 4000 | 31.44 ± 0.07 | 0.194 ± 0.011 | 0.2603 | −58.29 |
| 3000 | 23.65 ± 0.05 | 0.331 ± 0.017 | 0.2340 | −36.83 |
| 2934 | 23.18 ± 0.04 | 0.324 ± 0.012 | 0.2321 | −35.51 |
| 2816 | 22.00 ± 0.04 | 0.341 ± 0.009 | 0.2274 | −33.17 |
| 2699 | 20.75 ± 0.04 | 0.347 ± 0.016 | 0.2221 | −30.90 |
| 2582 | 19.58 ± 0.04 | 0.356 ± 0.015 | 0.2169 | −28.69 |
| 2464 | 18.28 ± 0.06 | 0.373 ± 0.014 | 0.2110 | −26.51 |
| 2400 | 17.65 ± 0.03 | 0.393 ± 0.018 | 0.2080 | −25.36 |
| 2347 | 16.98 ± 0.04 | 0.349 ± 0.009 | 0.2047 | −24.42 |
| 2230 | 15.76 ± 0.04 | 0.380 ± 0.012 | 0.1985 | −22.38 |
| 2112 | 14.41 ± 0.04 | 0.340 ± 0.014 | 0.1913 | −20.40 |
| 2000 | 13.15 ± 0.05 | 0.337 ± 0.018 | 0.1841 | −18.59 |
| 1878 | 11.92 ± 0.05 | 0.350 ± 0.013 | 0.1768 | −16.69 |
| 1700 | 10.05 ± 0.09 | 0.257 ± 0.022 | 0.1646 | −14.07 |
| 1450 | 7.93 ± 0.09 | 0.138 ± 0.008 | 0.1489 | −10.68 |
| 1200 | 6.66 ± 0.10 | 0.123 ± 0.008 | 0.1377 | −7.58 |
| 1050 | 5.64 ± 0.07 | 0.136 ± 0.011 | 0.1272 | −5.86 |
| 900 | 4.93 ± 0.05 | 0.146 ± 0.013 | 0.1186 | −4.27 |
| 780 | 4.37 ± 0.04 | 0.151 ± 0.008 | 0.1108 | −3.08 |
| 680 | 3.87 ± 0.03 | 0.169 ± 0.009 | 0.1028 | −2.16 |
| 600 | 3.47 ± 0.02 | 0.170 ± 0.009 | 0.0956 | −1.47 |
| 520 | 3.02 ± 0.03 | 0.171 ± 0.005 | 0.0862 | −0.84 |
| 450 | 2.66 ± 0.03 | 0.182 ± 0.017 | 0.0775 | −0.35 |
| 390 | 2.33 ± 0.03 | 0.147 ± 0.011 | 0.0684 | 0.03 |
| 340 | 2.12 ± 0.03 | 0.127 ± 0.015 | 0.0618 | 0.31 |
| 300 | 1.94 ± 0.02 | 0.110 ± 0.019 | 0.0552 | 0.52 |
| 260 | 1.82 ± 0.01 | 0.070 ± 0.007 | 0.0499 | 0.70 |
| 225 | 1.76 ± 0.01 | 0.040 ± 0.002 | 0.0472 | 0.84 |
| 195 | 1.73 ± 0.01 | 0.023 ± 0.001 | 0.0453 | 0.96 |
| 170 | 1.70 ± 0.00 | 0.063 ± 0.040 | 0.0439 | 1.06 |
| 145 | 1.68 ± 0.00 | 0.020 ± 0.001 | 0.0423 | 1.15 |
| 125 | 1.67 ± 0.00 | 0.023 ± 0.001 | 0.0413 | 1.22 |
| 105 | 1.65 ± 0.00 | 0.031 ± 0.002 | 0.0397 | 1.29 |
| 90 | 1.64 ± 0.00 | 0.040 ± 0.002 | 0.0380 | 1.34 |
| 75 | 1.62 ± 0.00 | 0.054 ± 0.003 | 0.0350 | 1.39 |
| 62 | 1.60 ± 0.00 | 0.063 ± 0.003 | 0.0311 | 1.43 |
| 50 | 1.57 ± 0.00 | 0.078 ± 0.005 | 0.0254 | 1.46 |
| 40 | 1.54 ± 0.00 | 0.078 ± 0.006 | 0.0181 | 1.48 |

Order of Rb/Hg/Tl in those boxes. α is the Warren–Cowley parameter of a shell, with its number of neighbours: negative where unlike neighbours are commoner than by chance. The strongest wave's share of the occupations' variance, and the correlation beyond a quarter of the box along each axis (a root mean square), are near 0 without long-range order. Both leave out the order that comes from each element's preference for kinds of site, which the next table has, so they are also 0 in a crystal that is fully ordered in that way
| T (K) | α at 3.20 Å (0.167) | α at 3.69 Å (0.167) | α at 3.82 Å (0.333) | α at 4.49 Å (0.333) | α at 4.64 Å (0.667) | Strongest wave | Far along a | Far along b | Far along c |
| --- | --- | --- | --- | --- | --- | --- | --- | --- | --- |
| 40000 | 0.005 | −0.001 | 0.006 | −0.002 | −0.004 | 0.022 | 0.02 | 0.02 | 0.02 |
| 16000 | 0.031 | 0.012 | 0.008 | −0.024 | −0.021 | 0.022 | 0.02 | 0.02 | 0.02 |
| 9000 | 0.075 | 0.021 | 0.015 | −0.050 | −0.050 | 0.022 | 0.02 | 0.02 | 0.02 |
| 6000 | 0.180 | 0.046 | 0.051 | −0.107 | −0.111 | 0.022 | 0.02 | 0.02 | 0.02 |
| 4000 | 0.402 | 0.106 | 0.125 | −0.228 | −0.235 | 0.022 | 0.02 | 0.02 | 0.02 |
| 3000 | 0.615 | 0.163 | 0.233 | −0.401 | −0.409 | 0.021 | 0.02 | 0.02 | 0.02 |
| 2934 | 0.632 | 0.171 | 0.237 | −0.413 | −0.417 | 0.020 | 0.02 | 0.02 | 0.02 |
| 2816 | 0.661 | 0.179 | 0.256 | −0.444 | −0.449 | 0.020 | 0.02 | 0.02 | 0.02 |
| 2699 | 0.697 | 0.191 | 0.278 | −0.476 | −0.481 | 0.020 | 0.02 | 0.02 | 0.02 |
| 2582 | 0.726 | 0.203 | 0.301 | −0.507 | −0.513 | 0.019 | 0.02 | 0.02 | 0.02 |
| 2464 | 0.759 | 0.214 | 0.323 | −0.547 | −0.550 | 0.019 | 0.02 | 0.02 | 0.02 |
| 2400 | 0.776 | 0.221 | 0.336 | −0.563 | −0.569 | 0.019 | 0.02 | 0.02 | 0.02 |
| 2347 | 0.790 | 0.226 | 0.350 | −0.584 | −0.588 | 0.018 | 0.02 | 0.02 | 0.02 |
| 2230 | 0.821 | 0.242 | 0.372 | −0.621 | −0.625 | 0.018 | 0.02 | 0.02 | 0.02 |
| 2112 | 0.854 | 0.253 | 0.404 | −0.662 | −0.667 | 0.017 | 0.02 | 0.02 | 0.02 |
| 2000 | 0.881 | 0.271 | 0.436 | −0.705 | −0.708 | 0.017 | 0.02 | 0.02 | 0.02 |
| 1878 | 0.907 | 0.285 | 0.467 | −0.746 | −0.750 | 0.016 | 0.02 | 0.02 | 0.02 |
| 1700 | 0.942 | 0.313 | 0.519 | −0.813 | −0.815 | 0.015 | 0.02 | 0.02 | 0.02 |
| 1450 | 0.976 | 0.354 | 0.591 | −0.888 | −0.889 | 0.014 | 0.02 | 0.02 | 0.01 |
| 1200 | 0.985 | 0.386 | 0.663 | −0.922 | −0.924 | 0.014 | 0.02 | 0.02 | 0.02 |
| 1050 | 0.992 | 0.416 | 0.722 | −0.956 | −0.955 | 0.014 | 0.01 | 0.02 | 0.02 |
| 900 | 0.995 | 0.459 | 0.772 | −0.967 | −0.967 | 0.013 | 0.02 | 0.01 | 0.01 |
| 780 | 0.995 | 0.501 | 0.827 | −0.974 | −0.974 | 0.013 | 0.02 | 0.01 | 0.01 |
| 680 | 0.996 | 0.560 | 0.866 | −0.980 | −0.979 | 0.012 | 0.01 | 0.01 | 0.01 |
| 600 | 0.997 | 0.604 | 0.901 | −0.982 | −0.982 | 0.012 | 0.01 | 0.01 | 0.01 |
| 520 | 0.994 | 0.674 | 0.935 | −0.987 | −0.987 | 0.011 | 0.01 | 0.01 | 0.01 |
| 450 | 0.994 | 0.749 | 0.960 | −0.991 | −0.990 | 0.010 | 0.01 | 0.01 | 0.01 |
| 390 | 0.997 | 0.819 | 0.979 | −0.993 | −0.993 | 0.010 | 0.01 | 0.01 | 0.01 |
| 340 | 0.996 | 0.875 | 0.989 | −0.995 | −0.995 | 0.010 | 0.01 | 0.01 | 0.01 |
| 300 | 0.997 | 0.922 | 0.995 | −0.998 | −0.998 | 0.009 | 0.01 | 0.01 | 0.01 |
| 260 | 0.999 | 0.957 | 0.998 | −0.999 | −0.999 | 0.009 | 0.01 | 0.01 | 0.01 |
| 225 | 0.999 | 0.980 | 0.999 | −1.000 | −1.000 | 0.009 | 0.01 | 0.01 | 0.01 |
| 195 | 0.999 | 0.993 | 0.999 | −1.000 | −1.000 | 0.009 | 0.01 | 0.01 | 0.01 |
| 170 | 1.000 | 0.997 | 1.000 | −1.000 | −1.000 | 0.009 | 0.01 | 0.01 | 0.01 |
| 145 | 1.000 | 0.999 | 1.000 | −1.000 | −1.000 | 0.008 | 0.01 | 0.01 | 0.01 |
| 125 | 1.000 | 1.000 | 1.000 | −1.000 | −1.000 | 0.008 | 0.01 | 0.01 | 0.01 |
| 105 | 1.000 | 1.000 | 1.000 | −1.000 | −1.000 | 0.008 | 0.01 | 0.01 | 0.01 |
| 90 | 1.000 | 1.000 | 1.000 | −1.000 | −1.000 | 0.007 | 0.01 | 0.01 | 0.01 |
| 75 | 1.000 | 1.000 | 1.000 | −1.000 | −1.000 | 0.007 | 0.01 | 0.01 | 0.01 |
| 62 | 1.000 | 1.000 | 1.000 | −1.000 | −1.000 | 0.006 | 0.01 | 0.01 | 0.01 |
| 50 | 1.000 | 1.000 | 1.000 | −1.000 | −1.000 | 0.005 | 0.01 | 0.01 | 0.01 |
| 40 | 1.000 | 1.000 | 1.000 | −1.000 | −1.000 | 0.004 | 0.00 | 0.00 | 0.00 |

The three sizes side by side, as 4×2×2 / 4×4×4 / 6×4×6 cells, with about 2667 / 661 / 154 kept sweeps at each temperature. A larger box whose energy stays above a smaller one's may have fallen out of equilibrium, and its entropy is then too high
| T (K) | Energy (meV/atom) | Heat capacity (k per shared site) | Strongest wave of Rb/Hg/Tl |
| --- | --- | --- | --- |
| 40000 | 47.65 / 47.61 / 47.65 | 0.00 / 0.00 / 0.00 | 0.15 / 0.05 / 0.02 |
| 16000 | 45.94 / 45.98 / 45.98 | 0.01 / 0.01 / 0.01 | 0.15 / 0.05 / 0.02 |
| 9000 | 43.12 / 43.15 / 43.10 | 0.03 / 0.03 / 0.03 | 0.15 / 0.05 / 0.02 |
| 6000 | 38.97 / 38.98 / 39.02 | 0.08 / 0.08 / 0.08 | 0.15 / 0.05 / 0.02 |
| 4000 | 31.22 / 31.35 / 31.44 | 0.20 / 0.21 / 0.19 | 0.15 / 0.05 / 0.02 |
| 3000 | 23.56 / 23.66 / 23.65 | 0.32 / 0.32 / 0.33 | 0.14 / 0.04 / 0.02 |
| 2934 | 23.10 / 23.07 / 23.18 | 0.32 / 0.32 / 0.32 | 0.13 / 0.04 / 0.02 |
| 2816 | 21.68 / 21.96 / 22.00 | 0.35 / 0.35 / 0.34 | 0.13 / 0.04 / 0.02 |
| 2699 | 20.49 / 20.71 / 20.75 | 0.36 / 0.36 / 0.35 | 0.13 / 0.04 / 0.02 |
| 2582 | 19.31 / 19.49 / 19.58 | 0.39 / 0.37 / 0.36 | 0.13 / 0.04 / 0.02 |
| 2464 | 18.00 / 18.25 / 18.28 | 0.39 / 0.38 / 0.37 | 0.12 / 0.04 / 0.02 |
| 2400 | 17.33 / 17.53 / 17.65 | 0.36 / 0.38 / 0.39 | 0.12 / 0.04 / 0.02 |
| 2347 | 16.60 / 16.95 / 16.98 | 0.38 / 0.39 / 0.35 | 0.12 / 0.04 / 0.02 |
| 2230 | 15.47 / 15.73 / 15.76 | 0.42 / 0.39 / 0.38 | 0.12 / 0.04 / 0.02 |
| 2112 | 14.17 / 14.40 / 14.41 | 0.38 / 0.38 / 0.34 | 0.11 / 0.04 / 0.02 |
| 2000 | 12.85 / 13.07 / 13.15 | 0.38 / 0.35 / 0.34 | 0.11 / 0.03 / 0.02 |
| 1878 | 11.60 / 11.92 / 11.92 | 0.34 / 0.35 / 0.35 | 0.10 / 0.03 / 0.02 |
| 1700 | 9.64 / 10.05 / 10.05 | 0.33 / 0.32 / 0.26 | 0.10 / 0.03 / 0.02 |
| 1450 | 7.26 / 7.77 / 7.93 | 0.30 / 0.22 / 0.14 | 0.09 / 0.03 / 0.01 |
| 1200 | 5.47 / 6.22 / 6.66 | 0.17 / 0.17 / 0.12 | 0.08 / 0.03 / 0.01 |
| 1050 | 4.82 / 5.37 / 5.64 | 0.10 / 0.14 / 0.14 | 0.08 / 0.03 / 0.01 |
| 900 | 4.35 / 4.66 / 4.93 | 0.12 / 0.14 / 0.15 | 0.08 / 0.03 / 0.01 |
| 780 | 3.91 / 4.14 / 4.37 | 0.14 / 0.14 / 0.15 | 0.08 / 0.03 / 0.01 |
| 680 | 3.49 / 3.66 / 3.87 | 0.15 / 0.17 / 0.17 | 0.07 / 0.02 / 0.01 |
| 600 | 3.14 / 3.18 / 3.47 | 0.16 / 0.17 / 0.17 | 0.07 / 0.02 / 0.01 |
| 520 | 2.77 / 2.78 / 3.02 | 0.17 / 0.16 / 0.17 | 0.06 / 0.02 / 0.01 |
| 450 | 2.44 / 2.46 / 2.66 | 0.16 / 0.16 / 0.18 | 0.06 / 0.02 / 0.01 |
| 390 | 2.19 / 2.20 / 2.33 | 0.14 / 0.14 / 0.15 | 0.06 / 0.02 / 0.01 |
| 340 | 2.00 / 2.01 / 2.12 | 0.12 / 0.12 / 0.13 | 0.05 / 0.02 / 0.01 |
| 300 | 1.88 / 1.89 / 1.94 | 0.09 / 0.09 / 0.11 | 0.05 / 0.02 / 0.01 |
| 260 | 1.79 / 1.80 / 1.82 | 0.06 / 0.06 / 0.07 | 0.05 / 0.02 / 0.01 |
| 225 | 1.74 / 1.74 / 1.76 | 0.04 / 0.04 / 0.04 | 0.05 / 0.02 / 0.01 |
| 195 | 1.71 / 1.71 / 1.73 | 0.03 / 0.03 / 0.02 | 0.05 / 0.02 / 0.01 |
| 170 | 1.70 / 1.70 / 1.70 | 0.02 / 0.02 / 0.06 | 0.05 / 0.02 / 0.01 |
| 145 | 1.68 / 1.68 / 1.68 | 0.02 / 0.02 / 0.02 | 0.05 / 0.02 / 0.01 |
| 125 | 1.67 / 1.67 / 1.67 | 0.02 / 0.02 / 0.02 | 0.04 / 0.02 / 0.01 |
| 105 | 1.65 / 1.65 / 1.65 | 0.03 / 0.03 / 0.03 | 0.04 / 0.02 / 0.01 |
| 90 | 1.64 / 1.64 / 1.64 | 0.04 / 0.04 / 0.04 | 0.04 / 0.01 / 0.01 |
| 75 | 1.62 / 1.62 / 1.62 | 0.06 / 0.06 / 0.05 | 0.04 / 0.01 / 0.01 |
| 62 | 1.59 / 1.59 / 1.60 | 0.07 / 0.07 / 0.06 | 0.03 / 0.01 / 0.01 |
| 50 | 1.56 / 1.57 / 1.57 | 0.08 / 0.09 / 0.08 | 0.02 / 0.01 / 0.01 |
| 40 | 1.54 / 1.54 / 1.54 | 0.10 / 0.09 / 0.08 | 0.02 / 0.01 / 0.00 |
